# Phonons of Cs2HgH4 in DFT: CsAl3HgH12

Calculated with VASP (r²SCAN+rVV10) and phonopy.

## The displacements

| Run | Atom | Displacement (Å) | Energy above the undisplaced cell (meV) | Restoring force over displacement (eV/Å²) | Electronic steps |
| --- | --- | --- | --- | --- | --- |
| 1 | Cs 1 | 0.0161 0.0119 0.0000 | 0.35 | 1.594 | 11 |
| 2 | Cs 1 | 0.0000 0.0000 0.0200 | 0.48 | 1.681 | 11 |
| 3 | Cs 9 | 0.0161 0.0119 0.0000 | 0.32 | 1.851 | 11 |
| 4 | Cs 9 | 0.0000 0.0000 0.0200 | 0.98 | 1.842 | 11 |
| 5 | Hg 17 | 0.0161 0.0119 0.0000 | 1.61 | 7.818 | 11 |
| 6 | Hg 17 | 0.0000 0.0000 0.0200 | 1.24 | 6.972 | 11 |
| 7 | H 25 | 0.0161 0.0119 0.0000 | 0.02 | 1.119 | 10 |
| 8 | H 25 | −0.0161 0.0119 0.0000 | 0.75 | 4.754 | 11 |
| 9 | H 25 | 0.0000 0.0000 0.0200 | 0.41 | 2.117 | 11 |
| 10 | H 41 | 0.0161 0.0119 0.0000 | 0.87 | 5.034 | 11 |
| 11 | H 41 | 0.0000 0.0000 0.0200 | −0.13 | 0.800 | 11 |
| 12 | H 49 | 0.0161 0.0119 0.0000 | 0.26 | 1.295 | 11 |
| 13 | H 49 | 0.0000 0.0000 0.0200 | 1.41 | 6.349 | 11 |
| 14 | Cs 1 | −0.0161 −0.0119 0.0000 | 0.28 | 1.560 | 11 |
| 15 | Cs 1 | 0.0000 0.0000 −0.0200 | 0.20 | 1.713 | 11 |
| 16 | Cs 9 | −0.0161 −0.0119 0.0000 | 0.42 | 1.827 | 9 |
| 17 | Cs 9 | 0.0000 0.0000 −0.0200 | −0.24 | 1.844 | 11 |
| 18 | Hg 17 | −0.0161 −0.0119 0.0000 | 1.51 | 7.766 | 11 |
| 19 | Hg 17 | 0.0000 0.0000 −0.0200 | 1.64 | 7.401 | 11 |
| 20 | H 25 | −0.0161 −0.0119 0.0000 | 0.42 | 1.072 | 11 |
| 21 | H 25 | 0.0161 −0.0119 0.0000 | 1.19 | 4.986 | 9 |
| 22 | H 25 | 0.0000 0.0000 −0.0200 | 0.44 | 2.106 | 11 |
| 23 | H 41 | −0.0161 −0.0119 0.0000 | 1.21 | 5.316 | 11 |
| 24 | H 41 | 0.0000 0.0000 −0.0200 | 0.45 | 0.794 | 11 |
| 25 | H 49 | −0.0161 −0.0119 0.0000 | 0.27 | 1.333 | 11 |
| 26 | H 49 | 0.0000 0.0000 −0.0200 | 1.23 | 6.848 | 11 |

## The run that the report quotes

```
DAV:   5    -0.931696236264E+03   -0.59322E-03   -0.37608E-03   536   0.153E-01    0.450E-01
DAV:   6    -0.931696171154E+03    0.65110E-04   -0.71338E-04   680   0.110E-01    0.232E-01
DAV:   7    -0.931696229450E+03   -0.58296E-04   -0.39811E-04   616   0.712E-02    0.314E-01
DAV:   8    -0.931696213369E+03    0.16082E-04   -0.10015E-04   632   0.491E-02    0.979E-02
DAV:   9    -0.931696216653E+03   -0.32840E-05   -0.18484E-05   472   0.920E-03    0.702E-03
DAV:  10    -0.931696214954E+03    0.16985E-05   -0.69066E-07   280   0.546E-03    0.640E-03
DAV:  11    -0.931696213997E+03    0.95752E-06   -0.37491E-07   280   0.311E-03
   1 F= -.93169621E+03 E0= -.93169621E+03  d E =-.130373E-82
```

```
  FREE ENERGIE OF THE ION-ELECTRON SYSTEM (eV)
  ---------------------------------------------------
  free  energy   TOTEN  =      -931.69621400 eV

  energy  without entropy=     -931.69621400  energy(sigma->0) =     -931.69621400
 POSITION                                       TOTAL-FORCE (eV/Angst)
 -----------------------------------------------------------------------------------
      5.95005      6.30723      1.72639         0.016217     -0.015172     -0.017966
     -2.80650      6.30723      1.72639        -0.000068      0.016795      0.000505
      1.57177      3.37561      3.88325        -0.000332     -0.017060     -0.000620
      1.57177      9.83083      3.88325        -0.000361     -0.017170     -0.000711
      2.80650      3.07962      9.49288         0.001074      0.018285     -0.001312
      2.80650      9.53485      9.49288         0.000218      0.017410     -0.001189
     -1.57177      6.60322      7.33602         0.000254     -0.017169      0.001084
      7.18477      6.60322      7.33602         0.000120     -0.018349      0.001943
     -5.95005      6.60322      9.49288         0.000218     -0.017410     -0.001189
      2.80650      6.60322      9.49288         0.001074     -0.018285     -0.001312
     -1.57177      9.53485      7.33602         0.000120      0.018349      0.001943
     -1.57177      3.07962      7.33602         0.000254      0.017169      0.001084
     -2.80650      9.83083      1.72639         0.016217      0.015172     -0.017966
     -2.80650      3.37561      1.72639        -0.000068     -0.016795      0.000505
      1.57177      6.30723      3.88325        -0.000332      0.017060     -0.000620
     -7.18477      6.30723      3.88325        -0.000361      0.017170     -0.000711
     -0.33975     11.29665      1.09158        -0.004073     -0.000000      0.015545
     -0.33975      4.84142      1.09158         0.009845     -0.000000      0.014493
      4.03852      4.84142      4.51805         0.009295     -0.000000     -0.013878
     -4.71803      4.84142      4.51805         0.009652     -0.000000     -0.014564
      0.33975      1.61381     10.12769        -0.009660      0.000094     -0.015164
      0.33975      8.06903     10.12769        -0.009660     -0.000094     -0.015164
     -4.03852      8.06903      6.70121        -0.009616      0.000390      0.015185
      4.71803      8.06903      6.70121        -0.009616     -0.000390      0.015185
      1.67882      4.84142      6.39454         0.000119     -0.000000     -0.005439
      1.67882     11.29665      6.39454        -0.000221     -0.000000     -0.005706
      6.05710      4.84142     10.43435        -0.031516     -0.000000     -0.082365
     -2.69945      4.84142     10.43435        -0.000144     -0.000000      0.005546
     -1.67882      8.06903      4.82472         0.000086      0.000044      0.007112
     -1.67882      1.61381      4.82472         0.000086     -0.000044      0.007112
     -6.05710      8.06903      0.78491        -0.000222      0.000007     -0.006918
      2.69945      8.06903      0.78491        -0.000222     -0.000007     -0.006918
     -1.42590     11.29665      4.56780        -0.005167     -0.000000     -0.022053
     -1.42590      4.84142      4.56780        -0.001821     -0.000000     -0.007709
      2.95237      4.84142      1.04183        -0.000872     -0.000000      0.011117
     -5.80417      4.84142      1.04183        -0.001667     -0.000000      0.007600
      1.42590      1.61381      6.65146         0.001706     -0.000092      0.006914
      1.42590      8.06903      6.65146         0.001706      0.000092      0.006914
     -2.95237      8.06903     10.17743         0.000699     -0.006629     -0.007615
      5.80417      8.06903     10.17743         0.000699      0.006629     -0.007615
      4.56778      4.84142      7.70410         0.001879     -0.000000     -0.033492
     -4.18876      4.84142      7.70410         0.003519     -0.000000     -0.030870
      0.18951      4.84142      9.12480         0.003157     -0.000000      0.030882
      0.18951     11.29665      9.12480         0.012587     -0.000000      0.022941
     -4.56778      8.06903      3.51516        -0.002676      0.000614      0.029688
      4.18876      8.06903      3.51516        -0.002676     -0.000614      0.029688
     -0.18951      8.06903      2.09447        -0.005849      0.002722     -0.031133
     -0.18951      1.61381      2.09447        -0.005849     -0.002722     -0.031133
     -2.11888     11.29665      0.90490         0.009851     -0.000000      0.156752
     -2.11888      4.84142      0.92490        -0.003313     -0.000000      0.009628
      2.25939      4.84142      4.68473        -0.002631     -0.000000     -0.009128
     -6.49716      4.84142      4.68473        -0.002923     -0.000000     -0.009100
      2.11888      1.61381     10.29436         0.002850     -0.000798     -0.007710
      2.11888      8.06903     10.29436         0.002850      0.000798     -0.007710
     -2.25939      8.06903      6.53454         0.002781     -0.000833      0.007807
      6.49716      8.06903      6.53454         0.002781      0.000833      0.007807
 -----------------------------------------------------------------------------------
    total drift:                                0.000114      0.000000     -0.000171
```

## Frequencies at the wave vectors that the supercell holds, in THz

(0.500, 0.500, 0.000): 1.00 1.00 1.00 1.00 1.10 1.10 1.10 1.10 1.38 1.38 1.38 1.38 1.46 1.46 1.46 1.46 1.61 1.61 1.61 1.61 1.87 1.87 1.87 1.87 2.03 2.03 2.03 2.03 2.13 2.13 2.13 2.13 2.29 2.29 2.29 2.29 9.52 9.52 9.52 9.52 9.81 9.81 9.81 9.81 10.32 10.32 10.32 10.32 13.59 13.59 13.59 13.59 14.48 14.48 14.48 14.48 15.98 15.98 15.98 15.98 16.71 16.71 16.71 16.71 17.52 17.52 17.52 17.52 41.43 41.43 41.43 41.43 42.20 42.20 42.20 42.20 42.82 42.82 42.82 42.82 44.72 44.72 44.72 44.72

Further known sources of error: the phonons' missing dipole–dipole term.
